# A comparison of methods: Al5Bi2Cl21 (part 1 of 2)

The nominal charges in Al5Bi2Cl21 are Al +3, Bi +3 and Cl -1.

VASP's OUTCAR for polymorph F1, relaxed in r2SCAN+D3(BJ)
  FREE ENERGIE OF THE ION-ELECTRON SYSTEM (eV)
  ---------------------------------------------------
  free  energy   TOTEN  =      -648.81397348 eV
  energy  without entropy=     -648.81397348  energy(sigma->0) =     -648.81397348
 Edisp (eV)   -5.62077
  in kB      -1.96375    -1.84788    -1.94442    -0.11008     0.08790    -0.07051
  external pressure =       -1.92 kB  Pullay stress =        0.00 kB
 VOLUME and BASIS-vectors are now :
 -----------------------------------------------------------------------------
  energy-cutoff  :      600.00
  volume of cell :     1394.22
      direct lattice vectors                 reciprocal lattice vectors
    10.162264520 -0.017292077 -0.010990706     0.098362407 -0.024364504  0.000556360
     2.595792188 10.479774052  0.011013521     0.000157882  0.095387101 -0.004094498
     0.065097265  0.561636480 13.086623804     0.000082476 -0.000100739  0.076417816
  length of vectors
    10.162285175 10.796477321 13.098831848     0.101336577  0.095475069  0.076417927

VASP's OUTCAR for polymorph F1, relaxed in r2SCAN+D4
  FREE ENERGIE OF THE ION-ELECTRON SYSTEM (eV)
  ---------------------------------------------------
  free  energy   TOTEN  =      -648.00852673 eV
  energy  without entropy=     -648.00852673  energy(sigma->0) =     -648.00852673
  Edisp (eV):   -4.76514
  in kB      -1.64379    -1.51186    -1.64800    -0.15425     0.11855    -0.09772
  external pressure =       -1.60 kB  Pullay stress =        0.00 kB
 VOLUME and BASIS-vectors are now :
 -----------------------------------------------------------------------------
  energy-cutoff  :      600.00
  volume of cell :     1407.24
      direct lattice vectors                 reciprocal lattice vectors
    10.188535491 -0.036051619 -0.022452033     0.098065869 -0.024081854  0.000702643
     2.583213780 10.520053120  0.024584646     0.000326776  0.094986206 -0.004233000
     0.049530600  0.584484552 13.119338573     0.000167215 -0.000219210  0.076232490
  length of vectors
    10.188624012 10.832595049 13.132445320     0.100981899  0.095081041  0.076232988

VASP's OUTCAR for polymorph F2, relaxed in r2SCAN+D3(BJ)
  FREE ENERGIE OF THE ION-ELECTRON SYSTEM (eV)
  ---------------------------------------------------
  free  energy   TOTEN  =      -648.71305035 eV
  energy  without entropy=     -648.71305035  energy(sigma->0) =     -648.71305035
 Edisp (eV)   -5.60785
  in kB      -0.41706    -0.26939    -0.57947     0.04161    -0.03912     0.02083
  external pressure =       -0.42 kB  Pullay stress =        0.00 kB
 VOLUME and BASIS-vectors are now :
 -----------------------------------------------------------------------------
  energy-cutoff  :      600.00
  volume of cell :     1397.55
      direct lattice vectors                 reciprocal lattice vectors
    10.548863615  0.002812174  0.006014966     0.094782478  0.016888551  0.017468882
    -1.861028905 10.478695485 -0.033032852    -0.000036493  0.095486266  0.019356933
    -1.874290793 -2.564970090 12.649267173    -0.000045166  0.000241326  0.079098206
  length of vectors
    10.548865705 10.642724220 13.042085629     0.097847346  0.097428533  0.079098587

VASP's OUTCAR for polymorph F2, relaxed in r2SCAN+D4
  FREE ENERGIE OF THE ION-ELECTRON SYSTEM (eV)
  ---------------------------------------------------
  free  energy   TOTEN  =      -647.91074938 eV
  energy  without entropy=     -647.91074938  energy(sigma->0) =     -647.91074938
  Edisp (eV):   -4.75575
  in kB      -0.47086    -0.29277    -0.55473     0.05895    -0.08456     0.02499
  external pressure =       -0.44 kB  Pullay stress =        0.00 kB
 VOLUME and BASIS-vectors are now :
 -----------------------------------------------------------------------------
  energy-cutoff  :      600.00
  volume of cell :     1410.62
      direct lattice vectors                 reciprocal lattice vectors
    10.563763905  0.004267794  0.010189942     0.094639655  0.016856591  0.017378423
    -1.862219794 10.510386759 -0.053483288    -0.000057227  0.095232765  0.019440822
    -1.872296515 -2.596758174 12.714962077    -0.000076086  0.000387071  0.078715349
  length of vectors
    10.563769681 10.674219074 13.111785076     0.097687351  0.097196853  0.078716337

VASP's OUTCAR for polymorph S477, relaxed in r2SCAN+D3(BJ)
  FREE ENERGIE OF THE ION-ELECTRON SYSTEM (eV)
  ---------------------------------------------------
  free  energy   TOTEN  =      -323.85442821 eV
  energy  without entropy=     -323.85442821  energy(sigma->0) =     -323.85442821
 Edisp (eV)   -2.46172
  in kB       0.07345     0.04321     0.04051    -0.01865    -0.00095    -0.03000
  external pressure =        0.05 kB  Pullay stress =        0.00 kB
 VOLUME and BASIS-vectors are now :
 -----------------------------------------------------------------------------
  energy-cutoff  :      600.00
  volume of cell :      798.76
      direct lattice vectors                 reciprocal lattice vectors
     9.456787288  0.024122863  0.002601962     0.105621559  0.046746348  0.012193955
    -3.881363528  8.766876673  0.011169137    -0.000297750  0.113900517  0.026191968
    -0.131411687 -2.212628676  9.620522837    -0.000028221 -0.000144878  0.103910749
  length of vectors
     9.456818413  9.587660517  9.872560678     0.116145716  0.116873588  0.103910853

VASP's OUTCAR for polymorph S477, relaxed in r2SCAN+D4
  FREE ENERGIE OF THE ION-ELECTRON SYSTEM (eV)
  ---------------------------------------------------
  free  energy   TOTEN  =      -323.52417265 eV
  energy  without entropy=     -323.52417265  energy(sigma->0) =     -323.52417265
  Edisp (eV):   -2.09161
  in kB      -0.40373    -0.51368    -0.54767     0.11010     0.01232     0.03023
  external pressure =       -0.49 kB  Pullay stress =        0.00 kB
 VOLUME and BASIS-vectors are now :
 -----------------------------------------------------------------------------
  energy-cutoff  :      600.00
  volume of cell :      812.81
      direct lattice vectors                 reciprocal lattice vectors
     9.527312795  0.051557278  0.004856529     0.104705591  0.046133314  0.012061769
    -3.884957548  8.811564232  0.022394270    -0.000625513  0.113145515  0.025941120
    -0.136540088 -2.213871394  9.652791177    -0.000051228 -0.000285706  0.103530727
  length of vectors
     9.527453533  9.630008352  9.904354964     0.115052291  0.116082904  0.103531134

VASP's OUTCAR for polymorph S504, relaxed in r2SCAN+D3(BJ)
  FREE ENERGIE OF THE ION-ELECTRON SYSTEM (eV)
  ---------------------------------------------------
  free  energy   TOTEN  =      -323.68421069 eV
  energy  without entropy=     -323.68421069  energy(sigma->0) =     -323.68421069
 Edisp (eV)   -2.43150
  in kB       0.74183     0.63624     0.65544    -0.02747     0.02870     0.09240
  external pressure =        0.68 kB  Pullay stress =        0.00 kB
 VOLUME and BASIS-vectors are now :
 -----------------------------------------------------------------------------
  energy-cutoff  :      600.00
  volume of cell :      807.83
      direct lattice vectors                 reciprocal lattice vectors
     6.724060768  0.004026394 -0.011633390     0.148707729 -0.052355633 -0.025014113
     3.192679341  9.070521502 -0.004669423    -0.000092794  0.110271943 -0.015468705
     2.882507610  1.860129992 13.243039047     0.000130600 -0.000007111  0.075483940
  length of vectors
     6.724072037  9.616006629 13.680168745     0.159627087  0.111351654  0.075484054

VASP's OUTCAR for polymorph S504, relaxed in r2SCAN+D4
  FREE ENERGIE OF THE ION-ELECTRON SYSTEM (eV)
  ---------------------------------------------------
  free  energy   TOTEN  =      -323.36118780 eV
  energy  without entropy=     -323.36118780  energy(sigma->0) =     -323.36118780
  Edisp (eV):   -2.06387
  in kB      -0.52901    -0.67259    -0.43963     0.02628     0.00755     0.01542
  external pressure =       -0.55 kB  Pullay stress =        0.00 kB
 VOLUME and BASIS-vectors are now :
 -----------------------------------------------------------------------------
  energy-cutoff  :      600.00
  volume of cell :      823.13
      direct lattice vectors                 reciprocal lattice vectors
     6.762226430  0.004579985  0.000700570     0.147918244 -0.052208882 -0.025042805
     3.211518109  9.099025473 -0.000312698    -0.000072868  0.109927072 -0.015296929
     2.923352894  1.863989039 13.381106624    -0.000007746  0.000005302  0.074733188
  length of vectors
     6.762228017  9.649150907 13.822968631     0.158848092  0.110986317  0.074733189

VASP's OUTCAR for polymorph S504, relaxed in r2SCAN+rVV10
  FREE ENERGIE OF THE ION-ELECTRON SYSTEM (eV)
  ---------------------------------------------------
  free  energy   TOTEN  =      -314.75336754 eV
  energy  without entropy=     -314.75336754  energy(sigma->0) =     -314.75336754
  in kB      -0.28414    -0.37550    -0.24099     0.07443    -0.03276    -0.02024
  external pressure =       -0.30 kB  Pullay stress =        0.00 kB
 VOLUME and BASIS-vectors are now :
 -----------------------------------------------------------------------------
  energy-cutoff  :      600.00
  volume of cell :      800.00
      direct lattice vectors                 reciprocal lattice vectors
     6.706493791 -0.018773726 -0.009950823     0.148923547 -0.052700508 -0.025703852
     3.204292193  9.053414921  0.002917536     0.000285986  0.110359323 -0.015465227
     2.921336322  1.836621048 13.160085985     0.000112543 -0.000064315  0.075971338
  length of vectors
     6.706527450  9.603739829 13.604971368     0.160050787  0.111438033  0.075971449

VASP's OUTCAR for polymorph F3, relaxed in r2SCAN+D3(BJ)
  FREE ENERGIE OF THE ION-ELECTRON SYSTEM (eV)
  ---------------------------------------------------
  free  energy   TOTEN  =      -648.67875836 eV
  energy  without entropy=     -648.67875836  energy(sigma->0) =     -648.67875836
 Edisp (eV)   -5.59493
  in kB      -0.26176    -0.31522    -0.20119     0.00126    -0.04530    -0.02018
  external pressure =       -0.26 kB  Pullay stress =        0.00 kB
 VOLUME and BASIS-vectors are now :
 -----------------------------------------------------------------------------
  energy-cutoff  :      600.00
  volume of cell :     1400.55
      direct lattice vectors                 reciprocal lattice vectors
    10.569395524  0.007792804  0.004339306     0.094660005 -0.047780123 -0.029196351
     5.262913069 10.412671562  0.022901649    -0.000062923  0.096111172 -0.019339671
     5.224267422  2.566555225 12.737854141    -0.000032134 -0.000156523  0.078550876
  length of vectors
    10.569399287 11.667155074 14.004752906     0.109981288  0.098037667  0.078551039

VASP's OUTCAR for polymorph F3, relaxed in r2SCAN+D4
  FREE ENERGIE OF THE ION-ELECTRON SYSTEM (eV)
  ---------------------------------------------------
  free  energy   TOTEN  =      -647.87769166 eV
  energy  without entropy=     -647.87769166  energy(sigma->0) =     -647.87769166
  Edisp (eV):   -4.73957
  in kB      -0.29997    -0.31892    -0.17387     0.01894    -0.00105     0.00132
  external pressure =       -0.26 kB  Pullay stress =        0.00 kB
 VOLUME and BASIS-vectors are now :
 -----------------------------------------------------------------------------
  energy-cutoff  :      600.00
  volume of cell :     1415.00
      direct lattice vectors                 reciprocal lattice vectors
    10.583761143  0.009285609  0.006169779     0.094542942 -0.047526501 -0.028947846
     5.271524924 10.455438772  0.050955628    -0.000072666  0.095775634 -0.019491762
     5.233907599  2.610551366 12.807814982    -0.000045254 -0.000358147  0.078168823
  length of vectors
    10.583767015 11.709302772 14.080088487     0.109704667  0.097738969  0.078169656

VASP's OUTCAR for polymorph S503, relaxed in r2SCAN+D3(BJ)
  FREE ENERGIE OF THE ION-ELECTRON SYSTEM (eV)
  ---------------------------------------------------
  free  energy   TOTEN  =      -323.60969240 eV
  energy  without entropy=     -323.60969240  energy(sigma->0) =     -323.60969240
 Edisp (eV)   -2.39519
  in kB      -0.32271    -0.32278    -0.32500    -0.00508    -0.01296    -0.01995
  external pressure =       -0.32 kB  Pullay stress =        0.00 kB
 VOLUME and BASIS-vectors are now :
 -----------------------------------------------------------------------------
  energy-cutoff  :      600.00
  volume of cell :      817.03
      direct lattice vectors                 reciprocal lattice vectors
     7.276520434  0.004298586  0.004715559     0.137392475  0.043349426  0.015799538
    -2.973342993  9.429672664 -0.016199126    -0.000066383  0.106037208  0.005774537
    -1.164278113 -0.649068944 11.905400074    -0.000054510  0.000127110  0.083997096
  length of vectors
     7.276523231  9.887353413 11.979790688     0.144932710  0.106194346  0.083997210

VASP's OUTCAR for polymorph S503, relaxed in r2SCAN+D4
  FREE ENERGIE OF THE ION-ELECTRON SYSTEM (eV)
  ---------------------------------------------------
  free  energy   TOTEN  =      -323.29073456 eV
  energy  without entropy=     -323.29073456  energy(sigma->0) =     -323.29073456
  Edisp (eV):   -2.04653
  in kB      -0.26332    -0.24985    -0.26776     0.01729    -0.00400    -0.00841
  external pressure =       -0.26 kB  Pullay stress =        0.00 kB
 VOLUME and BASIS-vectors are now :
 -----------------------------------------------------------------------------
  energy-cutoff  :      600.00
  volume of cell :      827.79
      direct lattice vectors                 reciprocal lattice vectors
     7.335152750  0.009090952  0.007782548     0.136259586  0.043176488  0.015753745
    -2.991106666  9.450217858 -0.029216103    -0.000137365  0.105792399  0.005890328
    -1.169095681 -0.666190031 11.937748048    -0.000089168  0.000230765  0.083772038
  length of vectors
     7.335162512  9.912325168 12.013343512     0.143802171  0.105956342  0.083772404

VASP's OUTCAR for polymorph S503, relaxed in r2SCAN+rVV10
  FREE ENERGIE OF THE ION-ELECTRON SYSTEM (eV)
  ---------------------------------------------------
  free  energy   TOTEN  =      -314.67920545 eV
  energy  without entropy=     -314.67920545  energy(sigma->0) =     -314.67920545
  in kB      -0.23665    -0.08242    -0.15369     0.03323     0.02814    -0.00459
  external pressure =       -0.16 kB  Pullay stress =        0.00 kB
 VOLUME and BASIS-vectors are now :
 -----------------------------------------------------------------------------
  energy-cutoff  :      600.00
  volume of cell :      803.82
      direct lattice vectors                 reciprocal lattice vectors
     7.215393411  0.016600429  0.007873540     0.138474072  0.043866861  0.016115097
    -2.975547350  9.387926790  0.013483014    -0.000251224  0.106431797  0.005825708
    -1.173257492 -0.651703090 11.855585664    -0.000091678 -0.000150175  0.084331099
  length of vectors
     7.215416803  9.848209647 11.931310134     0.146147414  0.106591414  0.084331283

VASP's OUTCAR for polymorph S515, relaxed in r2SCAN+D3(BJ)
  FREE ENERGIE OF THE ION-ELECTRON SYSTEM (eV)
  ---------------------------------------------------
  free  energy   TOTEN  =      -647.04626145 eV
  energy  without entropy=     -647.04626145  energy(sigma->0) =     -647.04626145
 Edisp (eV)   -4.69040
  in kB      -0.27684    -0.33705    -0.23754     0.01506     0.00587    -0.00181
  external pressure =       -0.28 kB  Pullay stress =        0.00 kB
 VOLUME and BASIS-vectors are now :
 -----------------------------------------------------------------------------
  energy-cutoff  :      600.00
  volume of cell :     1669.92
      direct lattice vectors                 reciprocal lattice vectors
     9.425064944 -0.011645691  0.010266131     0.106110694 -0.008488534 -0.019387417
     0.778967495  9.714282783  0.010149091     0.000133019  0.102936133 -0.005352476
     3.408470437  0.944131749 18.241773429    -0.000059791 -0.000052493  0.054833120
  length of vectors
     9.425077730  9.745469888 18.581478771     0.108200769  0.103075284  0.054833178

VASP's OUTCAR for polymorph S515, relaxed in r2SCAN+D4
  FREE ENERGIE OF THE ION-ELECTRON SYSTEM (eV)
  ---------------------------------------------------
  free  energy   TOTEN  =      -646.42765224 eV
  energy  without entropy=     -646.42765224  energy(sigma->0) =     -646.42765224
  Edisp (eV):   -4.01329
  in kB      -0.33298    -0.35200    -0.34149    -0.01307     0.02002    -0.00904
  external pressure =       -0.34 kB  Pullay stress =        0.00 kB
 VOLUME and BASIS-vectors are now :
 -----------------------------------------------------------------------------
  energy-cutoff  :      600.00
  volume of cell :     1692.15
      direct lattice vectors                 reciprocal lattice vectors
     9.474627554 -0.028322903  0.014833286     0.105550740 -0.008237529 -0.019365810
     0.765923751  9.759732994  0.023119897     0.000314818  0.102450066 -0.005467736
     3.433496064  0.966265053 18.302792667    -0.000085940 -0.000122738  0.054659073
  length of vectors
     9.474681499  9.789768222 18.647111915     0.107628296  0.102596351  0.054659278

VASP's OUTCAR for polymorph S588, relaxed in r2SCAN+D3(BJ)
  FREE ENERGIE OF THE ION-ELECTRON SYSTEM (eV)
  ---------------------------------------------------
  free  energy   TOTEN  =      -323.24831640 eV
  energy  without entropy=     -323.24831640  energy(sigma->0) =     -323.24831640
 Edisp (eV)   -2.28031
  in kB      -0.28556    -0.22042    -0.15940    -0.01922    -0.01226    -0.01039
  external pressure =       -0.22 kB  Pullay stress =        0.00 kB
 VOLUME and BASIS-vectors are now :
 -----------------------------------------------------------------------------
  energy-cutoff  :      600.00
  volume of cell :      855.55
      direct lattice vectors                 reciprocal lattice vectors
     6.650808176 -0.005079407 -0.005556548     0.150403012  0.044316992  0.013763205
    -2.646201670  8.984316752 -0.011712106     0.000096198  0.111350811  0.013353198
    -0.804873877 -1.717115827 14.324633459     0.000058420  0.000108233  0.069826071
  length of vectors
     6.650812437  9.365920561 14.449617035     0.157399135  0.112148652  0.069826179

VASP's OUTCAR for polymorph S588, relaxed in r2SCAN+D4
  FREE ENERGIE OF THE ION-ELECTRON SYSTEM (eV)
  ---------------------------------------------------
  free  energy   TOTEN  =      -322.95184764 eV
  energy  without entropy=     -322.95184764  energy(sigma->0) =     -322.95184764
  Edisp (eV):   -1.96317
  in kB      -0.19688    -0.14258    -0.08630    -0.02116    -0.03273    -0.02779
  external pressure =       -0.14 kB  Pullay stress =        0.00 kB
 VOLUME and BASIS-vectors are now :
 -----------------------------------------------------------------------------
  energy-cutoff  :      600.00
  volume of cell :      863.54
      direct lattice vectors                 reciprocal lattice vectors
     6.676416302 -0.006374348 -0.009265251     0.149842390  0.044227539  0.013842119
    -2.658113500  9.010858749 -0.016618048     0.000124607  0.111038680  0.013397315
    -0.815592579 -1.732046407 14.363010189     0.000096804  0.000157002  0.069647718
  length of vectors
     6.676425774  9.394754863 14.490039258     0.156845214  0.111844052  0.069647963

VASP's OUTCAR for polymorph S465, relaxed in r2SCAN+D3(BJ)
  FREE ENERGIE OF THE ION-ELECTRON SYSTEM (eV)
  ---------------------------------------------------
  free  energy   TOTEN  =      -647.97928831 eV
  energy  without entropy=     -647.97928831  energy(sigma->0) =     -647.97928831
 Edisp (eV)   -5.33618
  in kB       0.01568     0.07420    -0.01614     0.00933    -0.01200     0.02810
  external pressure =        0.02 kB  Pullay stress =        0.00 kB
 VOLUME and BASIS-vectors are now :
 -----------------------------------------------------------------------------
  energy-cutoff  :      600.00
  volume of cell :     1469.33
      direct lattice vectors                 reciprocal lattice vectors
    10.573225262 -0.005763798  0.018946977     0.094595403 -0.053133487 -0.025584641
     5.262662930  9.352489348  0.034917271     0.000073229  0.106913339 -0.008340962
     4.670300962  1.156573218 14.865803228    -0.000120737 -0.000183401  0.067320681
  length of vectors
    10.573243809 10.731537510 15.625027306     0.111472111  0.107238235  0.067321039

VASP's OUTCAR for polymorph S465, relaxed in r2SCAN+D4
  FREE ENERGIE OF THE ION-ELECTRON SYSTEM (eV)
  ---------------------------------------------------
  free  energy   TOTEN  =      -647.23642145 eV
  energy  without entropy=     -647.23642145  energy(sigma->0) =     -647.23642145
  Edisp (eV):   -4.51114
  in kB      -0.97575    -0.86955    -0.88269    -0.00325     0.10059     0.04537
  external pressure =       -0.91 kB  Pullay stress =        0.00 kB
 VOLUME and BASIS-vectors are now :
 -----------------------------------------------------------------------------
  energy-cutoff  :      600.00
  volume of cell :     1493.64
      direct lattice vectors                 reciprocal lattice vectors
    10.599688515 -0.006260728  0.018395900     0.094354773 -0.052872152 -0.025126355
     5.275409192  9.382577229  0.066980971     0.000077917  0.106598231 -0.008617025
     4.681098694  1.211489045 15.029238380    -0.000115838 -0.000410362  0.066606130
  length of vectors
    10.599706327 10.764162023 15.787919336     0.111038828  0.106945977  0.066607494

VASP's OUTCAR for polymorph S465, relaxed in r2SCAN+rVV10
  FREE ENERGIE OF THE ION-ELECTRON SYSTEM (eV)
  ---------------------------------------------------
  free  energy   TOTEN  =      -630.27150787 eV
  energy  without entropy=     -630.27150787  energy(sigma->0) =     -630.27150787
  in kB      -0.76864    -0.67600    -0.96584    -0.01600    -0.10393     0.02994
  external pressure =       -0.80 kB  Pullay stress =        0.00 kB
 VOLUME and BASIS-vectors are now :
 -----------------------------------------------------------------------------
  energy-cutoff  :      600.00
  volume of cell :     1459.11
      direct lattice vectors                 reciprocal lattice vectors
    10.562479782  0.013979435 -0.006179829     0.094726275 -0.053806801 -0.033629619
     5.287754539  9.319912962 -0.017407611    -0.000137511  0.107389905  0.007895271
     4.649703755 -1.084508605 14.832254078     0.000039306  0.000103618  0.067415890
  length of vectors
    10.562490841 10.715476131 15.581773486     0.114013992  0.107679830  0.067415981

VASP's OUTCAR for polymorph S456, relaxed in r2SCAN+D3(BJ)
  FREE ENERGIE OF THE ION-ELECTRON SYSTEM (eV)
  ---------------------------------------------------
  free  energy   TOTEN  =      -648.13841872 eV
  energy  without entropy=     -648.13841872  energy(sigma->0) =     -648.13841872
 Edisp (eV)   -5.52679
  in kB       0.16852     0.18046     0.03338    -0.03159     0.06309     0.06085
  external pressure =        0.13 kB  Pullay stress =        0.00 kB
 VOLUME and BASIS-vectors are now :
 -----------------------------------------------------------------------------
  energy-cutoff  :      600.00
  volume of cell :     1417.96
      direct lattice vectors                 reciprocal lattice vectors
    10.687492373 -0.004277600 -0.003565335     0.093588986  0.015572649  0.046267645
    -1.890427509 11.432852942 -0.024133844     0.000044616  0.087535230  0.028717785
    -5.108667601 -3.808070971 11.615390641     0.000028820  0.000186656  0.086166541
  length of vectors
    10.687493824 11.588115680 13.248290038     0.105556149  0.092125619  0.086166748

VASP's OUTCAR for polymorph S456, relaxed in r2SCAN+D4
  FREE ENERGIE OF THE ION-ELECTRON SYSTEM (eV)
  ---------------------------------------------------
  free  energy   TOTEN  =      -647.35226159 eV
  energy  without entropy=     -647.35226159  energy(sigma->0) =     -647.35226159
  Edisp (eV):   -4.68343
  in kB      -0.02584    -0.01219    -0.11520    -0.03413     0.03458     0.06099
  external pressure =       -0.05 kB  Pullay stress =        0.00 kB
 VOLUME and BASIS-vectors are now :
 -----------------------------------------------------------------------------
  energy-cutoff  :      600.00
  volume of cell :     1433.94
      direct lattice vectors                 reciprocal lattice vectors
    10.712832226 -0.008216271 -0.003978067     0.093375119  0.015677768  0.046044714
    -1.899108074 11.468720973 -0.053741405     0.000077673  0.087341388  0.028776610
    -5.119827809 -3.847902072 11.692787339     0.000032125  0.000406765  0.085670733
  length of vectors
    10.712836116 11.625018726 13.331926451     0.105284476  0.091959868  0.085671705

VASP's OUTCAR for polymorph S467, relaxed in r2SCAN+D3(BJ)
  FREE ENERGIE OF THE ION-ELECTRON SYSTEM (eV)
  ---------------------------------------------------
  free  energy   TOTEN  =      -648.11169077 eV
  energy  without entropy=     -648.11169077  energy(sigma->0) =     -648.11169077
 Edisp (eV)   -5.48054
  in kB      -0.11447    -0.20997    -0.04481    -0.04191    -0.03332    -0.07862
  external pressure =       -0.12 kB  Pullay stress =        0.00 kB
 VOLUME and BASIS-vectors are now :
 -----------------------------------------------------------------------------
  energy-cutoff  :      600.00
  volume of cell :     1429.38
      direct lattice vectors                 reciprocal lattice vectors
    10.560494288 -0.009119746 -0.009325836     0.094653700 -0.004630597 -0.039450914
     0.620865741 12.473087382  0.025586035     0.000036020  0.080248126 -0.037686526
     4.774664819  5.096811623 10.857502758     0.000081216 -0.000193085  0.092157134
  length of vectors
    10.560502344 12.488556271 12.909697092     0.102650572  0.088656851  0.092157372
